# Phonons of S24 in DFT: Zn4HI7

Calculated with VASP (r²SCAN+rVV10) and phonopy.

## The displacements

| Run | Atom | Displacement (Å) | Energy above the undisplaced cell (meV) | Restoring force over displacement (eV/Å²) | Electronic steps |
| --- | --- | --- | --- | --- | --- |
| 1 | H 1 | −0.0124 −0.0157 0.0001 | 0.75 | 4.524 | 16 |
| 2 | H 1 | −0.0157 0.0124 −0.0000 | 1.13 | 2.367 | 25 |
| 3 | H 1 | 0.0005 0.0006 −0.0200 | 1.42 | 7.164 | 21 |
| 4 | Zn 5 | −0.0124 −0.0157 0.0001 | 1.23 | 5.951 | 26 |
| 5 | Zn 5 | −0.0157 0.0124 −0.0000 | 1.37 | 6.041 | 42 |
| 6 | Zn 5 | 0.0005 0.0006 −0.0200 | 1.59 | 6.774 | 15 |
| 7 | Zn 7 | −0.0124 −0.0157 0.0001 | 1.40 | 6.111 | 35 |
| 8 | Zn 7 | −0.0157 0.0124 −0.0000 | 1.38 | 6.078 | 32 |
| 9 | Zn 7 | 0.0005 0.0006 −0.0200 | 1.50 | 7.422 | 36 |
| 10 | Zn 9 | −0.0124 −0.0157 0.0001 | 1.17 | 4.958 | 34 |
| 11 | Zn 9 | −0.0157 0.0124 −0.0000 | 1.21 | 5.951 | 28 |
| 12 | Zn 9 | 0.0005 0.0006 −0.0200 | 1.20 | 6.507 | 41 |
| 13 | Zn 11 | −0.0124 −0.0157 0.0001 | 1.00 | 4.808 | 19 |
| 14 | Zn 11 | −0.0157 0.0124 −0.0000 | 0.97 | 5.385 | 18 |
| 15 | Zn 11 | 0.0005 0.0006 −0.0200 | 1.20 | 6.383 | 15 |
| 16 | I 21 | −0.0124 −0.0157 0.0001 | 1.14 | 3.271 | 23 |
| 17 | I 21 | −0.0157 0.0124 −0.0000 | 0.59 | 3.827 | 26 |
| 18 | I 21 | 0.0005 0.0006 −0.0200 | 1.48 | 5.654 | 18 |
| 19 | I 23 | −0.0124 −0.0157 0.0001 | 0.58 | 3.429 | 31 |
| 20 | I 23 | −0.0157 0.0124 −0.0000 | 0.93 | 4.944 | 22 |
| 21 | I 23 | 0.0005 0.0006 −0.0200 | 0.82 | 4.148 | 23 |
| 22 | I 25 | −0.0124 −0.0157 0.0001 | 0.99 | 4.741 | 19 |
| 23 | I 25 | −0.0157 0.0124 −0.0000 | 1.42 | 5.702 | 17 |
| 24 | I 25 | 0.0005 0.0006 −0.0200 | 0.68 | 3.196 | 25 |
| 25 | I 27 | −0.0124 −0.0157 0.0001 | 0.23 | 3.232 | 25 |
| 26 | I 27 | −0.0157 0.0124 −0.0000 | 0.66 | 3.807 | 24 |
| 27 | I 27 | 0.0005 0.0006 −0.0200 | 0.75 | 5.914 | 34 |
| 28 | I 29 | −0.0124 −0.0157 0.0001 | 0.74 | 5.508 | 27 |
| 29 | I 29 | −0.0157 0.0124 −0.0000 | 0.74 | 3.808 | 35 |
| 30 | I 29 | 0.0005 0.0006 −0.0200 | 1.17 | 3.451 | 18 |
| 31 | I 31 | −0.0124 −0.0157 0.0001 | 0.53 | 3.440 | 15 |
| 32 | I 31 | −0.0157 0.0124 −0.0000 | 1.03 | 5.142 | 16 |
| 33 | I 31 | 0.0005 0.0006 −0.0200 | 0.80 | 4.131 | 21 |
| 34 | I 35 | −0.0124 −0.0157 0.0001 | 1.58 | 5.744 | 26 |
| 35 | I 35 | −0.0157 0.0124 −0.0000 | 0.74 | 3.848 | 29 |
| 36 | I 35 | 0.0005 0.0006 −0.0200 | 0.08 | 3.472 | 27 |
| 37 | H 1 | 0.0124 0.0157 −0.0001 | 0.89 | 4.482 | 21 |
| 38 | H 1 | 0.0157 −0.0124 0.0000 | −0.12 | 2.263 | 39 |
| 39 | H 1 | −0.0005 −0.0006 0.0200 | 1.43 | 7.063 | 26 |
| 40 | Zn 5 | 0.0124 0.0157 −0.0001 | 1.41 | 6.137 | 18 |
| 41 | Zn 5 | 0.0157 −0.0124 0.0000 | 0.96 | 5.176 | 16 |
| 42 | Zn 5 | −0.0005 −0.0006 0.0200 | 1.46 | 7.435 | 16 |
| 43 | Zn 7 | 0.0124 0.0157 −0.0001 | 1.18 | 5.975 | 18 |
| 44 | Zn 7 | 0.0157 −0.0124 0.0000 | 1.07 | 5.071 | 29 |
| 45 | Zn 7 | −0.0005 −0.0006 0.0200 | 1.63 | 6.787 | 22 |
| 46 | Zn 9 | 0.0124 0.0157 −0.0001 | 1.17 | 5.947 | 28 |
| 47 | Zn 9 | 0.0157 −0.0124 0.0000 | 1.05 | 5.484 | 24 |
| 48 | Zn 9 | −0.0005 −0.0006 0.0200 | 1.08 | 4.740 | 31 |
| 49 | Zn 11 | 0.0124 0.0157 −0.0001 | 0.37 | 6.026 | 29 |
| 50 | Zn 11 | 0.0157 −0.0124 0.0000 | 1.33 | 6.034 | 39 |
| 51 | Zn 11 | −0.0005 −0.0006 0.0200 | 0.95 | 4.837 | 16 |
| 52 | I 21 | 0.0124 0.0157 −0.0001 | 0.11 | 3.270 | 21 |
| 53 | I 21 | 0.0157 −0.0124 0.0000 | 0.91 | 3.926 | 24 |
| 54 | I 21 | −0.0005 −0.0006 0.0200 | 0.66 | 5.891 | 21 |
| 55 | I 23 | 0.0124 0.0157 −0.0001 | 0.93 | 3.397 | 25 |
| 56 | I 23 | 0.0157 −0.0124 0.0000 | 1.14 | 5.196 | 40 |
| 57 | I 23 | −0.0005 −0.0006 0.0200 | 0.69 | 4.227 | 23 |
| 58 | I 25 | 0.0124 0.0157 −0.0001 | 0.81 | 4.760 | 19 |
| 59 | I 25 | 0.0157 −0.0124 0.0000 | 0.81 | 5.815 | 24 |
| 60 | I 25 | −0.0005 −0.0006 0.0200 | 0.66 | 3.181 | 26 |
| 61 | I 27 | 0.0124 0.0157 −0.0001 | 1.16 | 3.309 | 28 |
| 62 | I 27 | 0.0157 −0.0124 0.0000 | 1.04 | 3.866 | 36 |
| 63 | I 27 | −0.0005 −0.0006 0.0200 | 1.69 | 5.673 | 26 |
| 64 | I 29 | 0.0124 0.0157 −0.0001 | 1.37 | 5.800 | 17 |
| 65 | I 29 | 0.0157 −0.0124 0.0000 | 0.93 | 3.886 | 27 |
| 66 | I 29 | −0.0005 −0.0006 0.0200 | 0.07 | 3.510 | 25 |
| 67 | I 31 | 0.0124 0.0157 −0.0001 | 0.61 | 3.390 | 16 |
| 68 | I 31 | 0.0157 −0.0124 0.0000 | 1.00 | 5.011 | 26 |
| 69 | I 31 | −0.0005 −0.0006 0.0200 | 0.89 | 4.194 | 27 |
| 70 | I 35 | 0.0124 0.0157 −0.0001 | 0.59 | 5.397 | 16 |
| 71 | I 35 | 0.0157 −0.0124 0.0000 | 0.91 | 3.914 | 27 |
| 72 | I 35 | −0.0005 −0.0006 0.0200 | 1.36 | 3.475 | 36 |

## The run that the report quotes

```
DAV:  10    -0.858167031291E+03    0.56608E-04   -0.23040E-04   744   0.509E-01    0.123E-01
DAV:  11    -0.858166984509E+03    0.46782E-04   -0.19974E-04   752   0.169E-01    0.952E-02
DAV:  12    -0.858166977754E+03    0.67542E-05   -0.26071E-05   480   0.743E-02    0.895E-02
DAV:  13    -0.858166939599E+03    0.38155E-04   -0.13632E-05   432   0.145E-01    0.661E-02
DAV:  14    -0.858166893216E+03    0.46383E-04   -0.89282E-05   640   0.240E-01    0.297E-02
DAV:  15    -0.858166896695E+03   -0.34786E-05   -0.19243E-05   520   0.259E-02    0.293E-02
DAV:  16    -0.858166896625E+03    0.69886E-07   -0.84088E-07   288   0.142E-02
   1 F= -.85816690E+03 E0= -.85816690E+03  d E =-.277641E-17
```

```
  FREE ENERGIE OF THE ION-ELECTRON SYSTEM (eV)
  ---------------------------------------------------
  free  energy   TOTEN  =      -858.16689662 eV

  energy  without entropy=     -858.16689662  energy(sigma->0) =     -858.16689662
 POSITION                                       TOTAL-FORCE (eV/Angst)
 -----------------------------------------------------------------------------------
    -11.72073      3.23515     -9.73896         0.070263     -0.006712      0.053799
     -3.47841      3.23508     -9.75248         0.022034     -0.016983      0.001028
     -4.45528     -2.83987     -3.23727        -0.021939      0.016911     -0.000069
    -12.69760     -2.83980     -3.22375        -0.021940      0.016894      0.000002
    -10.70579      3.63510     -8.47442        -0.014594     -0.011698     -0.143610
     -8.82281     -4.38827     -8.48052         0.002178     -0.006093      0.003979
    -11.87877      2.15596    -10.98445         0.009907      0.016851      0.015252
     -3.63645      2.15588    -10.99796         0.005322      0.001817     -0.005359
    -14.40997      0.62524     -4.46514         0.004080     -0.000237     -0.002291
     -6.16765      0.62517     -4.47865         0.004449      0.000991     -0.002649
     -6.07333     -5.66811    -10.96611         0.003330      0.008727     -0.004466
     -7.95583      2.35587    -10.98000        -0.003743      0.013695      0.000473
     -1.76604     -0.22997     -8.51109        -0.002493      0.005174     -0.003475
    -10.00836     -0.22989     -8.49758        -0.003928     -0.006702     -0.007635
     -4.29724     -1.76068     -1.99178        -0.005419     -0.001441      0.005028
    -12.53956     -1.76061     -1.97827        -0.006159     -0.001300      0.005311
    -10.10268      6.06339     -2.01012        -0.001396     -0.007814      0.005057
     -8.22018     -1.96060     -1.99623        -0.001516     -0.008601      0.004323
     -5.47069     -3.24043     -4.48182        -0.001501      0.006692     -0.004919
     -7.35320      4.78355     -4.49571        -0.000277      0.006442     -0.005398
     -5.68868     -1.27137     -6.20953         0.005827      0.024104      0.015965
    -13.93100     -1.27130     -6.19601         0.005469      0.024554      0.015830
    -14.02744      2.76705    -12.36468        -0.011866     -0.003372     -0.009069
     -5.78512      2.76698    -12.37820        -0.006119     -0.003085     -0.006181
     -8.43252      0.31557     -3.23640         0.009966     -0.007907     -0.000099
     -6.55001     -7.70842     -3.22251         0.009761     -0.007945     -0.000146
     -6.26435     -1.99920     -0.26509        -0.022592     -0.010820     -0.016937
     -8.14686      6.02479     -0.27898        -0.022272     -0.011104     -0.017128
     -9.74310      4.09010     -3.67643        -0.020009     -0.018762      0.030721
     -7.86059     -3.93389     -3.66254        -0.019730     -0.018197      0.030939
     -4.38564     -5.19237     -5.86321        -0.000911     -0.007808     -0.006759
     -6.26815      2.83161     -5.87711        -0.001247     -0.008040     -0.006295
     -9.91166      2.39447    -12.71114         0.023865      0.009779      0.014594
     -8.02915     -5.62951    -12.69725         0.021477      0.010791      0.016883
    -12.40733      0.72415     -2.79898         0.012797      0.023901     -0.030440
     -4.16501      0.72407     -2.81249         0.012703      0.023581     -0.030455
    -10.48733      1.66665     -6.76670        -0.003152     -0.057408      0.026306
     -2.24501      1.66658     -6.78022        -0.005554     -0.027117     -0.014595
     -2.14857     -2.37177     -0.61155         0.007173      0.002486      0.005978
    -10.39089     -2.37170     -0.59803         0.007421      0.002654      0.006036
     -6.43291     -3.69482     -9.29980         0.019577      0.018650     -0.029871
     -8.31542      4.32917     -9.31369         0.003413      0.011447     -0.023580
     -3.76868     -0.32887    -10.17725        -0.012396     -0.025070      0.032002
    -12.01100     -0.32880    -10.16374        -0.011327     -0.028029      0.033143
     -7.74349      0.07971     -9.73983        -0.011010      0.006431      0.002521
     -9.62600      8.10370     -9.75372        -0.010722      0.006440      0.001531
    -11.79037      5.58765     -7.11302        -0.016963      0.032663      0.036358
     -9.90786     -2.43634     -7.09912        -0.000235      0.010570      0.008365
 -----------------------------------------------------------------------------------
    total drift:                                0.002841      0.001762     -0.012430
```

## Frequencies at the wave vectors that the supercell holds, in THz

These are from before the later checks of the soft modes' tests.

(0.500, 0.500, 0.000): 0.58 0.69 0.72 0.80 0.82 0.82 0.94 1.04 1.04 1.08 1.13 1.19 1.26 1.30 1.34 1.38 1.48 1.49 1.52 1.55 1.60 1.66 1.72 1.73 1.79 1.82 1.85 1.90 2.01 2.04 2.07 2.07 2.23 2.24 2.27 2.32 2.63 2.67 3.62 3.67 3.76 3.83 4.22 4.25 4.76 4.78 4.86 4.88 4.93 4.97 4.99 5.04 5.25 5.30 5.34 5.35 5.45 5.46 5.48 5.53 5.58 5.59 5.66 5.68 5.86 5.97 14.05 14.08 24.04 24.13 52.16 52.29

Further known sources of error: the form of the fit or interpolation; the cutoff or the Fourier grid; the electrons' incomplete convergence.
